# Charges and bonding: MnSn4HN3, polymorph S1686

The nominal charges in MnSn4HN3 are Mn +2, Sn +2, H -1 and N -3.

Charges and bonding of MnSn4HN3 in polymorph S1686
Structure: S1686 (P1), 18 atoms
Spins: parallel, the lowest order found in this cell; U − J: Mn 2.4 eV, as calculated in VASP for this composition, chosen within the range tried to match HSE06's moment
No gap as relaxed, with no U and the relaxation's own spin order: S1686 (P1)
Method: Bader basins of the density in r²SCAN+U with rVV10, by critic2

Bader charges (e) and basin volumes (Å³), as each element's mean (± is the change with lighter settings, and at least 0.01)
Mn: +1.30 ± 0.01, nominal charge +2, volume 11.1
Sn: +0.34 ± 0.01, nominal charge +2, volume 27.4, sites from -0.17 to +1.10
H: +0.43 ± 0.01, nominal charge -1, volume 5.2
N: -1.03 ± 0.01, nominal charge -3, volume 16.6, sites from -1.56 to -0.03
Nominal charges are assumed with the formula, for every polymorph alike, and need not be this structure's oxidation states

Hirshfeld charges (e), as each element's mean
Mn +0.21, Sn +0.10, H +0.07, N -0.22

Least density on the line between neighbours (e/Å³), as a mean, with their mean distance and the ELF there
N–N: 4.76 at 1.10 Å, ELF 0.87
H–N: 2.25 at 1.02 Å, ELF 0.98
Mn–N: 0.70 at 1.98 Å, ELF 0.30
Sn–N: 0.58 at 2.19 Å, ELF 0.34
Sn–Sn: 0.18 at 3.25 Å, ELF 0.42
Mn–Sn: 0.14 at 3.17 Å, ELF 0.30

Range of the smooth density's electrostatic energy at the nuclei, among each element's sites (eV; not core levels: no exchange, correlation or one-centre terms)
Mn 0.02, Sn 0.32, H 0.05, N 4.22

Moments of 0.1 μB or more, in spheres (radii Mn 0.89 Å; the spin outside is missed, so projected moments can be larger)
Mn +3.65, +3.67

Wall time and hardware
r²SCAN+rVV10+U, self-consistent (for the charges), in VASP at 600 eV, 18 atoms of S1686 (P1), 64 k-points, 108 bands: 2967 s on 16 CPU cores (Intel(R) Xeon(R) Processor @ 2.80GHz)
r²SCAN+rVV10+U, ELF of converged orbitals (for the charges), in VASP at 600 eV, 18 atoms of S1686 (P1), 64 k-points, 108 bands: 26 s on 16 CPU cores (Intel(R) Xeon(R) Processor @ 2.80GHz)
r²SCAN+U, self-consistent (for the charges' error bars), in VASP at 500 eV, 18 atoms of S1686 (P1), 4 k-points, 108 bands: 93 s on 16 CPU cores (AMD EPYC)
Bader basins in critic2, 18 atoms of S1686 (P1), grid 60×96×320: 7.1 s with 16 CPU threads (Intel(R) Xeon(R) Processor @ 2.80GHz)
Hirshfeld charges in critic2, 18 atoms of S1686 (P1), grid 60×96×320: 13.9 s with 16 CPU threads (Intel(R) Xeon(R) Processor @ 2.80GHz)
